# The study of a defect for S7: PoGeO3

Its other runs
| Program | Run | Functional | Cutoff or basis | Atoms | k-mesh | Charge | Energy (eV) | Levels round the gap (eV) |
| --- | --- | --- | --- | --- | --- | --- | --- | --- |
| VASP | supercell | pbesol | 420 eV | 80 | one point |  | −486.07172 | 5.279 5.398 6.262 6.865 |
| VASP | supercell | pbesol | 420 eV | 81 | one point | -1 | −483.80283 | 5.384 5.543 6.429 6.978 |
| VASP | supercell | pbesol | 420 eV | 81 | one point | -1 | −483.31061 | 5.410 6.070 6.334 6.923 |
| VASP | supercell | pbesol | 420 eV | 81 | one point | +1 | −496.29309 | 5.300 5.392 6.414 6.858 |
| VASP | supercell | pbesol | 420 eV | 81 | one point | +1 | −496.21043 | 5.227 5.341 6.303 6.869 |
| VASP | supercell | pbesol | 420 eV | 81 | one point | +1 | −496.13002 | 5.238 5.352 6.309 6.849 |
| VASP | supercell | pbesol | 420 eV | 81 | one point | +1 | −495.65864 | 5.337 5.441 6.450 6.952 |
| VASP | supercell | pbesol | 420 eV | 81 | one point | +1 | −496.20713 | 5.222 5.341 6.299 6.868 |
| VASP | supercell | pbesol | 420 eV | 81 | one point |  | −489.90933 | 5.377 6.374 6.845 6.978; 5.294 5.404 6.441 6.883 |
| VASP | supercell | pbesol | 420 eV | 81 | one point |  | −489.89679 | 5.378 6.372 6.808 6.987; 5.295 5.405 6.438 6.846 |
| VASP | supercell | r2scan+rvv10 | 420 eV | 80 | one point |  | −1551.14921 | 5.072 5.226 6.302 6.901 |
| VASP | supercell | r2scan+rvv10 | 420 eV | 81 | one point | -1 | −1549.95767 | 5.184 5.367 6.479 7.020 |
| VASP | supercell | r2scan+rvv10 | 420 eV | 81 | one point | +1 | −1562.29684 | 5.106 5.222 6.478 6.941 |
